# Local structure and the atoms' vibrations: Sr3Y13Al4, polymorph S14

Sr3Y13Al4 is treated as an alloy, with no charges.

Local structure and the atoms' vibrations of polymorph S14: near contacts, from the learned potential's harmonic phonons
| Pair | Contacts in the primitive cell | Mean length (Å) | Static variance (Å²) | Thermal σ² at 20 K (Å²) | At 300 K | Range of lengths (Å) | Range of σ² at 300 K |
| --- | --- | --- | --- | --- | --- | --- | --- |
| Al–Al | 4 | 3.729 | 0.0000 | 0.0153 | 0.1389 | 3.729 to 3.729 | 0.0245 to 0.2628 |
| Sr–Al | 1 | 4.527 | 0.0000 | 0.0066 | 0.0306 | 4.527 to 4.527 | 0.0306 to 0.0306 |
| Y–Al | 32 | 3.127 | 0.0028 | 0.0043 | 0.0129 | 3.076 to 3.311 | 0.0111 to 0.0171 |
| Sr–Sr from 3.73 Å | 9 | 3.901 | 0.0221 | 0.0042 | 0.0219 | 3.729 to 4.085 | 0.0158 to 0.0273 |
| Sr–Sr from 4.35 Å | 2 | 4.354 | 0.0000 | 0.0052 | 0.0322 | 4.354 to 4.354 | 0.0322 to 0.0322 |
| Sr–Y | 14 | 3.949 | 0.0365 | 0.0045 | 0.0252 | 3.681 to 4.296 | 0.0163 to 0.0366 |
| Y–Y from 3.44 Å | 59 | 3.632 | 0.0123 | 0.0036 | 0.0175 | 3.440 to 4.049 | 0.0111 to 0.0438 |
| Y–Y from 4.38 Å | 4 | 4.415 | 0.0010 | 0.0070 | 0.0641 | 4.382 to 4.447 | 0.0555 to 0.0730 |

The atoms' vibrations in S14, where β is the reduced partition function ratio for a nominal isotope one unit heavier than the element's mean mass
| Element | Kinetic energy at 300 K (meV) | Mean force constant (N/m) | 1000 ln β per mass unit at 300 K | At 600 K |
| --- | --- | --- | --- | --- |
| Al | 42.15 | 74 | 4.66 | 1.18 |
| Sr | 39.36 | 41 | 0.26 | 0.06 |
| Y | 39.79 | 72 | 0.44 | 0.11 |

Limits and warnings
The motion is harmonic, so the peaks are symmetric. These values have no error bar of their own.
With the force constants interpolated between the supercell's own wave vectors, S14 has imaginary modes down to 0.18i THz, which are left out of any sum that meets them. At q = (−1, 7/15, 8/15) in the conventional cell's reciprocal axes, interpolation gives 0.18i THz, and a supercell that holds that wave vector gives 0.19i THz. So the potential has a weak instability there, and values that hang on the lowest modes are unsure.
A shell ends at the widest gap in its distances that begins within 1.35 times the shortest. For loose contacts a small change of structure can move that end far, so their counts and means can't be compared between polymorphs. The Al–Al contacts stop at 3.729 Å, and the next is at 4.962 Å. The Sr–Al contacts stop at 4.527 Å, and the next is at 5.858 Å.

Wall time and hardware
The phonons, the pair distributions and the neutron spectra together, in the learned potential, for S14 (20 atoms in the cell): 15 s on one H100 and 20 CPU cores, both shared with up to five other calculations.
